# Self-consistent phonons for Tl3RhF6: Tl2GaRhF6

Its self-consistent runs, the preliminary ones and those for corrections included. Energies and band edges depend on the cutoff and k-points, and different programs and functionals share no zero. A gap that is reported also takes in k-points off these meshes
| Program | Functional | Cutoff (eV) | Cell | Å³/atom | k-points | Energy (eV) | Band edges on its mesh (eV) | Pressure (GPa) | Largest force (eV/Å) |
| --- | --- | --- | --- | --- | --- | --- | --- | --- | --- |
| Our DFT code | r2scan+rvv10 | 500 | Tl3Rh1F6 | 17.719 | 21 | −45637.92010 | 6.0481 8.3242 | −0.132 | 0.0091 |
| Our DFT code | r2scan+rvv10 | 500 | Tl3Rh1F6 | 17.669 | 21 | −45637.92045 | 6.0787 8.3584 | −0.001 | 0.0004 |
| Our DFT code | r2scan+rvv10 | 500 | Tl3Rh1F6 | 17.669 | 72 | −45637.92045 | 6.1006 8.3376 | −0.001 | 0.0005 |
| Our DFT code | r2scan+rvv10 | 500 | Tl3Rh1F6 | 17.669 | 24 | −45637.92044 | 6.0663 8.3914 | −0.001 | 0.0005 |
| Our DFT code | r2scan+rvv10 | 500 | Tl12Rh4F24 | 18.152 | 6 | −182549.39102 | 5.7930 7.8096 | 0.122 | 4.4063 |
| Our DFT code | r2scan+rvv10 | 500 | Tl12Rh4F24 | 18.152 | 6 | −182550.13554 | 5.8457 7.7635 | −0.621 | 1.7285 |
| Our DFT code | r2scan+rvv10 | 500 | Tl12Rh4F24 | 18.152 | 6 | −182549.67377 | 5.9112 7.4925 | 0.177 | 2.3006 |
| Our DFT code | r2scan+rvv10 | 500 | Tl12Rh4F24 | 18.152 | 6 | −182550.10852 | 5.8206 7.4076 | −1.100 | 1.8429 |
| Our DFT code | r2scan+rvv10 | 500 | Tl12Rh4F24 | 18.152 | 6 | −182550.00399 | 5.8118 7.7889 | 0.007 | 4.5849 |
| Our DFT code | r2scan+rvv10 | 500 | Tl12Rh4F24 | 18.152 | 6 | −182549.80815 | 5.7406 7.4671 | −0.655 | 2.8592 |
| Our DFT code | r2scan+rvv10 | 500 | Tl12Rh4F24 | 18.152 | 6 | −182549.74821 | 5.8367 7.8505 | −0.337 | 2.7238 |
| Our DFT code | r2scan+rvv10 | 500 | Tl12Rh4F24 | 18.152 | 6 | −182549.83458 | 6.0091 7.6411 | 0.404 | 4.0299 |
| Our DFT code | r2scan+rvv10 | 500 | Tl12Rh4F24 | 18.152 | 6 | −182549.81283 | 5.9872 7.6728 | 0.141 | 3.2149 |
| Our DFT code | r2scan+rvv10 | 500 | Tl12Rh4F24 | 18.152 | 6 | −182550.14068 | 5.9690 7.4727 | −0.777 | 1.9085 |
| Our DFT code | r2scan+rvv10 | 500 | Tl12Rh4F24 | 18.152 | 6 | −182549.97227 | 5.7630 7.7037 | −0.730 | 2.0581 |
| Our DFT code | r2scan+rvv10 | 500 | Tl12Rh4F24 | 18.152 | 6 | −182550.38045 | 6.0819 7.7707 | 0.411 | 3.1986 |
| Our DFT code | r2scan+rvv10 | 500 | Tl12Rh4F24 | 18.152 | 6 | −182550.18582 | 5.7476 7.7403 | −0.761 | 2.0937 |
| Our DFT code | r2scan+rvv10 | 500 | Tl12Rh4F24 | 18.152 | 6 | −182549.72348 | 5.7952 7.5772 | −0.557 | 2.4458 |
